# A comparison of methods: Ti6Sn2PbBr36 (part 1 of 2)

The nominal charges in Ti6Sn2PbBr36 are Ti +4, Sn +4, Pb +4 and Br -1.

VASP's OUTCAR for polymorph F1, relaxed in r2SCAN+D3(BJ)
  FREE ENERGIE OF THE ION-ELECTRON SYSTEM (eV)
  ---------------------------------------------------
  free  energy   TOTEN  =      -730.26823354 eV
  energy  without entropy=     -730.26823354  energy(sigma->0) =     -730.26823354
 Edisp (eV)   -4.74054
  in kB      -1.33964    -1.28846    -1.29923     0.02391     0.02505     0.02583
  external pressure =       -1.31 kB  Pullay stress =        0.00 kB
 VOLUME and BASIS-vectors are now :
 -----------------------------------------------------------------------------
  energy-cutoff  :      600.00
  volume of cell :     1589.61
      direct lattice vectors                 reciprocal lattice vectors
    11.105046299 -0.002621719 -0.002948603     0.090028372 -0.041676278 -0.041205746
     5.535979160 11.953417868  0.005368831     0.000019510  0.083649447 -0.000895674
     5.538450509  0.126901569 11.972332714     0.000022164 -0.000047776  0.083516165
  length of vectors
    11.105047000 13.173127678 13.191940292     0.107424082  0.083654245  0.083516181

VASP's OUTCAR for polymorph F1, relaxed in r2SCAN+D4
  FREE ENERGIE OF THE ION-ELECTRON SYSTEM (eV)
  ---------------------------------------------------
  free  energy   TOTEN  =      -729.38442837 eV
  energy  without entropy=     -729.38442837  energy(sigma->0) =     -729.38442837
  Edisp (eV):   -3.77734
  in kB      -1.27644    -1.19875    -1.19652     0.03837     0.03372     0.04484
  external pressure =       -1.22 kB  Pullay stress =        0.00 kB
 VOLUME and BASIS-vectors are now :
 -----------------------------------------------------------------------------
  energy-cutoff  :      600.00
  volume of cell :     1621.29
      direct lattice vectors                 reciprocal lattice vectors
    11.167671944 -0.004472525 -0.005516559     0.089507419 -0.041350023 -0.040889103
     5.565225675 12.038948522  0.007781668     0.000032808  0.083049157 -0.000914627
     5.566918964  0.130553715 12.054119879     0.000040942 -0.000072537  0.082941066
  length of vectors
    11.167674203 13.263034301 13.278156389     0.106739502  0.083054200  0.082941108

VASP's OUTCAR for polymorph F1, relaxed in r2SCAN+rVV10
  FREE ENERGIE OF THE ION-ELECTRON SYSTEM (eV)
  ---------------------------------------------------
  free  energy   TOTEN  =      -714.06049828 eV
  energy  without entropy=     -714.06049828  energy(sigma->0) =     -714.06049828
  in kB      -1.16053    -1.17651    -1.16653    -0.00330     0.01393     0.00346
  external pressure =       -1.17 kB  Pullay stress =        0.00 kB
 VOLUME and BASIS-vectors are now :
 -----------------------------------------------------------------------------
  energy-cutoff  :      600.00
  volume of cell :     1553.64
      direct lattice vectors                 reciprocal lattice vectors
    11.035070303 -0.004195225 -0.002376613     0.090595210 -0.042075324 -0.041643426
     5.508403970 11.856321731  0.004236736     0.000031884  0.084328669 -0.000816498
     5.509332924  0.112860882 11.871514168     0.000018125 -0.000038519  0.084227208
  length of vectors
    11.035071356 13.073442440 13.088099002     0.108221994  0.084332628  0.084227218

VASP's OUTCAR for polymorph F3, relaxed in r2SCAN+D3(BJ)
  FREE ENERGIE OF THE ION-ELECTRON SYSTEM (eV)
  ---------------------------------------------------
  free  energy   TOTEN  =      -730.19691040 eV
  energy  without entropy=     -730.19691040  energy(sigma->0) =     -730.19691040
 Edisp (eV)   -4.67761
  in kB      -1.21147    -1.75782    -1.27191    -0.02246     0.15315    -0.00446
  external pressure =       -1.41 kB  Pullay stress =        0.00 kB
 VOLUME and BASIS-vectors are now :
 -----------------------------------------------------------------------------
  energy-cutoff  :      600.00
  volume of cell :     1610.32
      direct lattice vectors                 reciprocal lattice vectors
    10.510221178  0.012041772 -0.016567174     0.095114044 -0.001230760 -0.020835109
     0.149137948 11.531740205 -0.000369384    -0.000133747  0.086718212 -0.021818381
     2.952739908  3.346276911 13.281839018     0.000118637  0.000000877  0.075264183
  length of vectors
    10.510241134 11.532704558 14.011548445     0.097377092  0.089420959  0.075264276

VASP's OUTCAR for polymorph F3, relaxed in r2SCAN+D4
  FREE ENERGIE OF THE ION-ELECTRON SYSTEM (eV)
  ---------------------------------------------------
  free  energy   TOTEN  =      -729.32492241 eV
  energy  without entropy=     -729.32492241  energy(sigma->0) =     -729.32492241
  Edisp (eV):   -3.75407
  in kB      -0.98520    -1.50321    -0.99693    -0.02406     0.11356    -0.01639
  external pressure =       -1.16 kB  Pullay stress =        0.00 kB
 VOLUME and BASIS-vectors are now :
 -----------------------------------------------------------------------------
  energy-cutoff  :      600.00
  volume of cell :     1631.86
      direct lattice vectors                 reciprocal lattice vectors
    10.554173401  0.017230717 -0.020812760     0.094710492 -0.001267978 -0.020703058
     0.155405850 11.584715737  0.001420298    -0.000183793  0.086325763 -0.021733396
     2.961446570  3.365203661 13.341655259     0.000147766 -0.000011168  0.074923236
  length of vectors
    10.554207988 11.585758141 14.074605732     0.096955153  0.089019727  0.074923382

VASP's OUTCAR for polymorph F3, relaxed in r2SCAN+rVV10
  FREE ENERGIE OF THE ION-ELECTRON SYSTEM (eV)
  ---------------------------------------------------
  free  energy   TOTEN  =      -713.96531388 eV
  energy  without entropy=     -713.96531388  energy(sigma->0) =     -713.96531388
  in kB      -1.14154    -1.72788    -0.99797     0.02188     0.00323    -0.14385
  external pressure =       -1.29 kB  Pullay stress =        0.00 kB
 VOLUME and BASIS-vectors are now :
 -----------------------------------------------------------------------------
  energy-cutoff  :      600.00
  volume of cell :     1579.20
      direct lattice vectors                 reciprocal lattice vectors
    10.439465277  0.012664356 -0.002281588     0.095786983 -0.001038026 -0.021154496
     0.121083002 11.466872930 -0.014405529    -0.000110588  0.087181157 -0.022084644
     2.948678310  3.344367287 13.187431147     0.000016452  0.000095054  0.075801995
  length of vectors
    10.439473208 11.467521241 13.920769971     0.098100643  0.089934965  0.075802057

VASP's OUTCAR for polymorph F2, relaxed in r2SCAN+D3(BJ)
  FREE ENERGIE OF THE ION-ELECTRON SYSTEM (eV)
  ---------------------------------------------------
  free  energy   TOTEN  =      -730.22042681 eV
  energy  without entropy=     -730.22042681  energy(sigma->0) =     -730.22042681
 Edisp (eV)   -4.71506
  in kB      -1.27594    -1.24311    -1.21933     0.07521    -0.07899     0.01939
  external pressure =       -1.25 kB  Pullay stress =        0.00 kB
 VOLUME and BASIS-vectors are now :
 -----------------------------------------------------------------------------
  energy-cutoff  :      600.00
  volume of cell :     1597.17
      direct lattice vectors                 reciprocal lattice vectors
    11.005729469 -0.004920670 -0.001553073     0.090837402 -0.041391504 -0.041502051
     5.497206188 12.042733463  0.021326211     0.000037123  0.083020625  0.000031474
     5.501022809 -0.007027113 12.047343882     0.000011645 -0.000152299  0.083000442
  length of vectors
    11.005730679 13.238095027 13.243858801     0.108106940  0.083020639  0.083000583

VASP's OUTCAR for polymorph F2, relaxed in r2SCAN+D4
  FREE ENERGIE OF THE ION-ELECTRON SYSTEM (eV)
  ---------------------------------------------------
  free  energy   TOTEN  =      -729.34712178 eV
  energy  without entropy=     -729.34712178  energy(sigma->0) =     -729.34712178
  Edisp (eV):   -3.76776
  in kB      -1.13777    -1.13733    -1.10343    -0.06335     0.02113    -0.00164
  external pressure =       -1.13 kB  Pullay stress =        0.00 kB
 VOLUME and BASIS-vectors are now :
 -----------------------------------------------------------------------------
  energy-cutoff  :      600.00
  volume of cell :     1624.99
      direct lattice vectors                 reciprocal lattice vectors
    11.036003840  0.001930530 -0.000057676     0.090619501 -0.041201344 -0.041284617
     5.519810898 12.136469573  0.003964069    -0.000014414  0.082402789  0.000155399
     5.517773566 -0.021916474 12.133353937     0.000000435 -0.000027118  0.082417195
  length of vectors
    11.036004009 13.332749970 13.329087861     0.107767640  0.082402937  0.082417200

VASP's OUTCAR for polymorph F2, relaxed in r2SCAN+rVV10
  FREE ENERGIE OF THE ION-ELECTRON SYSTEM (eV)
  ---------------------------------------------------
  free  energy   TOTEN  =      -714.00654872 eV
  energy  without entropy=     -714.00654872  energy(sigma->0) =     -714.00654872
  in kB      -1.23495    -1.29334    -1.29945    -0.00198     0.05692    -0.02199
  external pressure =       -1.28 kB  Pullay stress =        0.00 kB
 VOLUME and BASIS-vectors are now :
 -----------------------------------------------------------------------------
  energy-cutoff  :      600.00
  volume of cell :     1562.14
      direct lattice vectors                 reciprocal lattice vectors
    10.953719833  0.000837163  0.000289190     0.091297496 -0.041888805 -0.041928704
     5.475787703 11.944175023 -0.009576177    -0.000006402  0.083725848  0.000117231
     5.476253088 -0.016300164 11.940530972    -0.000002216  0.000068162  0.083749479
  length of vectors
    10.953719869 13.139545641 13.136433819     0.108848156  0.083725930  0.083749507

VASP's OUTCAR for polymorph S276, relaxed in r2SCAN+D3(BJ)
  FREE ENERGIE OF THE ION-ELECTRON SYSTEM (eV)
  ---------------------------------------------------
  free  energy   TOTEN  =      -730.02027895 eV
  energy  without entropy=     -730.02027895  energy(sigma->0) =     -730.02027895
 Edisp (eV)   -4.69053
  in kB      -1.21007    -1.26763    -1.29923    -0.02063     0.01532     0.01454
  external pressure =       -1.26 kB  Pullay stress =        0.00 kB
 VOLUME and BASIS-vectors are now :
 -----------------------------------------------------------------------------
  energy-cutoff  :      600.00
  volume of cell :     1607.11
      direct lattice vectors                 reciprocal lattice vectors
    10.785331590  0.003952890 -0.003838030     0.092720013  0.036573491  0.041859184
    -4.914111306 12.467094305 -0.007852520    -0.000014517  0.080231783  0.041839296
    -2.938164896 -6.235506225 11.956298962     0.000029754  0.000064434  0.083678838
  length of vectors
    10.785332997 13.400634015 13.800994012     0.108105561  0.090485722  0.083678868

VASP's OUTCAR for polymorph S276, relaxed in r2SCAN+D4
  FREE ENERGIE OF THE ION-ELECTRON SYSTEM (eV)
  ---------------------------------------------------
  free  energy   TOTEN  =      -729.14794589 eV
  energy  without entropy=     -729.14794589  energy(sigma->0) =     -729.14794589
  Edisp (eV):   -3.73317
  in kB      -1.17889    -1.20659    -1.23216    -0.01065     0.00124     0.01021
  external pressure =       -1.21 kB  Pullay stress =        0.00 kB
 VOLUME and BASIS-vectors are now :
 -----------------------------------------------------------------------------
  energy-cutoff  :      600.00
  volume of cell :     1641.45
      direct lattice vectors                 reciprocal lattice vectors
    10.856442148  0.007839022 -0.003046078     0.092096668  0.036276007  0.041535370
    -4.942051477 12.554172226 -0.006470576    -0.000045870  0.079658135  0.041516319
    -2.958859210 -6.279252375 12.044849381     0.000023266  0.000051967  0.083055846
  length of vectors
    10.856445406 13.491892193 13.901879543     0.107344920  0.089827754  0.083055865

VASP's OUTCAR for polymorph S276, relaxed in r2SCAN+rVV10
  FREE ENERGIE OF THE ION-ELECTRON SYSTEM (eV)
  ---------------------------------------------------
  free  energy   TOTEN  =      -713.79644122 eV
  energy  without entropy=     -713.79644122  energy(sigma->0) =     -713.79644122
  in kB      -1.20732    -1.21006    -1.25410     0.00075     0.03253     0.01011
  external pressure =       -1.22 kB  Pullay stress =        0.00 kB
 VOLUME and BASIS-vectors are now :
 -----------------------------------------------------------------------------
  energy-cutoff  :      600.00
  volume of cell :     1575.22
      direct lattice vectors                 reciprocal lattice vectors
    10.720117162  0.013261893 -0.001932659     0.093244442  0.036957107  0.042151975
    -4.904260588 12.379826230 -0.005397584    -0.000092304  0.080758397  0.042167216
    -2.907463911 -6.199682442 11.867229751     0.000015144  0.000042750  0.084291708
  length of vectors
    10.720125540 13.315851401 13.701114945     0.108798634  0.091104343  0.084291720

VASP's OUTCAR for polymorph S293, relaxed in r2SCAN+D3(BJ)
  FREE ENERGIE OF THE ION-ELECTRON SYSTEM (eV)
  ---------------------------------------------------
  free  energy   TOTEN  =      -729.88223849 eV
  energy  without entropy=     -729.88223849  energy(sigma->0) =     -729.88223849
 Edisp (eV)   -4.57108
  in kB      -1.12396    -1.23130    -1.14192     0.00000    -0.00000     0.01045
  external pressure =       -1.17 kB  Pullay stress =        0.00 kB
 VOLUME and BASIS-vectors are now :
 -----------------------------------------------------------------------------
  energy-cutoff  :      600.00
  volume of cell :     1646.59
      direct lattice vectors                 reciprocal lattice vectors
     0.000000000 -8.144448510 -0.000000000    -0.035897553 -0.122783022 -0.034397207
   -13.926856169  4.072224255 -0.001742678    -0.071803726 -0.000000000  0.000091251
    -0.018448545  4.072224255-14.516810721     0.000008620  0.000000000 -0.068885665
  length of vectors
     8.144448510 14.510008139 15.077172953     0.132466874  0.071803784  0.068885665

VASP's OUTCAR for polymorph S293, relaxed in r2SCAN+D4
  FREE ENERGIE OF THE ION-ELECTRON SYSTEM (eV)
  ---------------------------------------------------
  free  energy   TOTEN  =      -729.04172587 eV
  energy  without entropy=     -729.04172587  energy(sigma->0) =     -729.04172587
  Edisp (eV):   -3.66152
  in kB      -1.03438    -1.08907    -1.06765     0.00000    -0.00000     0.01088
  external pressure =       -1.06 kB  Pullay stress =        0.00 kB
 VOLUME and BASIS-vectors are now :
 -----------------------------------------------------------------------------
  energy-cutoff  :      600.00
  volume of cell :     1674.48
      direct lattice vectors                 reciprocal lattice vectors
     0.000000000 -8.193587525 -0.000000000    -0.035688873 -0.122046661 -0.034226330
   -14.008071979  4.096793762 -0.001977866    -0.071387425 -0.000000000  0.000091950
    -0.018791258  4.096793762-14.589041802     0.000009678  0.000000000 -0.068544610
  length of vectors
     8.193587525 14.594855382 15.153356491     0.131683427  0.071387484  0.068544611

VASP's OUTCAR for polymorph S293, relaxed in r2SCAN+rVV10
  FREE ENERGIE OF THE ION-ELECTRON SYSTEM (eV)
  ---------------------------------------------------
  free  energy   TOTEN  =      -713.62066746 eV
  energy  without entropy=     -713.62066746  energy(sigma->0) =     -713.62066746
  in kB      -1.10604    -1.00802    -1.13404     0.00000     0.00000     0.01105
  external pressure =       -1.08 kB  Pullay stress =        0.00 kB
 VOLUME and BASIS-vectors are now :
 -----------------------------------------------------------------------------
  energy-cutoff  :      600.00
  volume of cell :     1612.26
      direct lattice vectors                 reciprocal lattice vectors
    -0.000000000 -8.066356102  0.000000000    -0.036145418 -0.123971715 -0.034563526
   -13.830632080  4.033178051 -0.002488898    -0.072303288  0.000000000  0.000069603
    -0.013911846  4.033178051-14.451568254     0.000012452 -0.000000000 -0.069196654
  length of vectors
     8.066356102 14.406696884 15.003817638     0.133679148  0.072303321  0.069196655

VASP's OUTCAR for polymorph S277, relaxed in r2SCAN+D3(BJ)
  FREE ENERGIE OF THE ION-ELECTRON SYSTEM (eV)
  ---------------------------------------------------
  free  energy   TOTEN  =      -730.01050728 eV
  energy  without entropy=     -730.01050728  energy(sigma->0) =     -730.01050728
 Edisp (eV)   -4.68462
  in kB      -1.12852    -1.33806    -1.04453     0.00000    -0.00000     0.02327
  external pressure =       -1.17 kB  Pullay stress =        0.00 kB
 VOLUME and BASIS-vectors are now :
 -----------------------------------------------------------------------------
  energy-cutoff  :      600.00
  volume of cell :     1608.97
      direct lattice vectors                 reciprocal lattice vectors
     0.000000000  8.006135067  0.000000000     0.033215039  0.124904213  0.001818823
    -0.731047902  0.000000000 13.350274173     0.000006993 -0.000000000  0.074905212
    15.053498936 -4.003067533 -0.001405285     0.066430078 -0.000000000  0.003637646
  length of vectors
     8.006135067 13.370274923 15.576661448     0.129257918  0.074905212  0.066529601

VASP's OUTCAR for polymorph S277, relaxed in r2SCAN+D4
  FREE ENERGIE OF THE ION-ELECTRON SYSTEM (eV)
  ---------------------------------------------------
  free  energy   TOTEN  =      -729.14110709 eV
  energy  without entropy=     -729.14110709  energy(sigma->0) =     -729.14110709
  Edisp (eV):   -3.75151
  in kB      -1.02689    -1.21209    -0.95897     0.00000    -0.00000     0.01696
  external pressure =       -1.07 kB  Pullay stress =        0.00 kB
 VOLUME and BASIS-vectors are now :
 -----------------------------------------------------------------------------
  energy-cutoff  :      600.00
  volume of cell :     1633.17
      direct lattice vectors                 reciprocal lattice vectors
    -0.000000000  8.047113023  0.000000000     0.033050937  0.124268169  0.001818701
    -0.738214002  0.000000000 13.415434735     0.000026528  0.000000000  0.074542466
    15.128460582 -4.023556512 -0.005383895     0.066101873  0.000000000  0.003637402
  length of vectors
     8.047113023 13.435730313 15.654371772     0.128601127  0.074542470  0.066201876

VASP's OUTCAR for polymorph S277, relaxed in r2SCAN+rVV10
  FREE ENERGIE OF THE ION-ELECTRON SYSTEM (eV)
  ---------------------------------------------------
  free  energy   TOTEN  =      -713.78429427 eV
  energy  without entropy=     -713.78429427  energy(sigma->0) =     -713.78429427
  in kB      -1.07277    -1.21961    -1.06210     0.00000    -0.00000     0.01322
  external pressure =       -1.12 kB  Pullay stress =        0.00 kB
 VOLUME and BASIS-vectors are now :
 -----------------------------------------------------------------------------
  energy-cutoff  :      600.00
  volume of cell :     1576.35
      direct lattice vectors                 reciprocal lattice vectors
    -0.000000000  7.941275645  0.000000000     0.033439641  0.125924353  0.001778685
    -0.706142921  0.000000000 13.275627763     0.000106727 -0.000000000  0.075331682
    14.953440631 -3.970637822 -0.021185428     0.066879281 -0.000000000  0.003557371
  length of vectors
     7.941275645 13.294394696 15.471645040     0.130300867  0.075331757  0.066973825

VASP's OUTCAR for polymorph S271, relaxed in r2SCAN+D3(BJ)
  FREE ENERGIE OF THE ION-ELECTRON SYSTEM (eV)
  ---------------------------------------------------
  free  energy   TOTEN  =      -730.01328690 eV
  energy  without entropy=     -730.01328690  energy(sigma->0) =     -730.01328690
 Edisp (eV)   -4.69110
  in kB      -1.32434    -1.44475    -1.17437     0.00000    -0.00000     0.01147
  external pressure =       -1.31 kB  Pullay stress =        0.00 kB
 VOLUME and BASIS-vectors are now :
 -----------------------------------------------------------------------------
  energy-cutoff  :      600.00
  volume of cell :     1604.68
      direct lattice vectors                 reciprocal lattice vectors
     0.000000000 -8.009048607 -0.000000000    -0.041829871 -0.124858775 -0.009945550
   -11.953747070  4.004524304  0.002383039    -0.083659742  0.000000000 -0.019891100
     3.985351203 -0.000000000-16.761941538    -0.000011894  0.000000000 -0.059661788
  length of vectors
     8.009048607 12.606676389 17.229210903     0.132054405  0.085991909  0.059661789

VASP's OUTCAR for polymorph S271, relaxed in r2SCAN+D4
  FREE ENERGIE OF THE ION-ELECTRON SYSTEM (eV)
  ---------------------------------------------------
  free  energy   TOTEN  =      -729.14014089 eV
  energy  without entropy=     -729.14014089  energy(sigma->0) =     -729.14014089
  Edisp (eV):   -3.74440
  in kB      -1.21201    -1.30767    -1.11938     0.00000    -0.00000     0.01410
  external pressure =       -1.21 kB  Pullay stress =        0.00 kB
 VOLUME and BASIS-vectors are now :
 -----------------------------------------------------------------------------
  energy-cutoff  :      600.00
  volume of cell :     1634.38
      direct lattice vectors                 reciprocal lattice vectors
     0.000000000 -8.059322785 -0.000000000    -0.041567210 -0.124079904 -0.009890629
   -12.029439419  4.029661393  0.003056588    -0.083134420  0.000000000 -0.019781257
     4.011509887 -0.000000000-16.859117670    -0.000015072  0.000000000 -0.059318672
  length of vectors
     8.059322785 12.686433424 17.329802659     0.131230637  0.085455426  0.059318673

VASP's OUTCAR for polymorph S271, relaxed in r2SCAN+rVV10
  FREE ENERGIE OF THE ION-ELECTRON SYSTEM (eV)
  ---------------------------------------------------
  free  energy   TOTEN  =      -713.80219641 eV
  energy  without entropy=     -713.80219641  energy(sigma->0) =     -713.80219641
  in kB      -1.32912    -1.38497    -1.05126     0.00000     0.00000    -0.01689
  external pressure =       -1.26 kB  Pullay stress =        0.00 kB
 VOLUME and BASIS-vectors are now :
 -----------------------------------------------------------------------------
  energy-cutoff  :      600.00
  volume of cell :     1568.22
      direct lattice vectors                 reciprocal lattice vectors
    -0.000000000 -7.941311778  0.000000000    -0.042126637 -0.125923780 -0.010010780
   -11.868974429  3.970655889 -0.000002462    -0.084253274 -0.000000000 -0.020021561
     3.953773517  0.000000000-16.637981702     0.000000012 -0.000000000 -0.060103441
  length of vectors
     7.941311778 12.515536832 17.101308726     0.133160308  0.086599521  0.060103441

VASP's OUTCAR for polymorph S292, relaxed in r2SCAN+D3(BJ)
  FREE ENERGIE OF THE ION-ELECTRON SYSTEM (eV)
  ---------------------------------------------------
  free  energy   TOTEN  =      -729.97433543 eV
  energy  without entropy=     -729.97433543  energy(sigma->0) =     -729.97433543
 Edisp (eV)   -4.51554
  in kB      -1.22595    -1.19366    -1.22065     0.00480     0.00698     0.02002
  external pressure =       -1.21 kB  Pullay stress =        0.00 kB
 VOLUME and BASIS-vectors are now :
 -----------------------------------------------------------------------------
  energy-cutoff  :      600.00
  volume of cell :     1667.13
      direct lattice vectors                 reciprocal lattice vectors
    10.487090022 -0.004195000 -0.002770137     0.095339226 -0.026342777 -0.021099664
     2.978618287 10.778288435  0.002327685     0.000033903  0.092772362 -0.012142982
     3.796636506  1.928850761 14.747016970     0.000017904 -0.000019592  0.067808277
  length of vectors
    10.487091227 11.182292873 15.349574050     0.101137064  0.093563692  0.067808282

VASP's OUTCAR for polymorph S292, relaxed in r2SCAN+D4
  FREE ENERGIE OF THE ION-ELECTRON SYSTEM (eV)
  ---------------------------------------------------
  free  energy   TOTEN  =      -729.14596984 eV
  energy  without entropy=     -729.14596984  energy(sigma->0) =     -729.14596984
  Edisp (eV):   -3.61845
  in kB      -1.03137    -1.00533    -1.01244    -0.00313     0.01373     0.01235
  external pressure =       -1.02 kB  Pullay stress =        0.00 kB
 VOLUME and BASIS-vectors are now :
 -----------------------------------------------------------------------------
  energy-cutoff  :      600.00
  volume of cell :     1696.22
      direct lattice vectors                 reciprocal lattice vectors
    10.549659092 -0.008185193 -0.007481301     0.094754647 -0.026169205 -0.020929451
     2.992310113 10.833934706  0.000947537     0.000063044  0.092286211 -0.012068686
     3.811956846  1.937495441 14.835454250     0.000047779 -0.000019091  0.067396309
  length of vectors
    10.549664920 11.239575701 15.439417294     0.100505285  0.093072026  0.067396328

VASP's OUTCAR for polymorph S292, relaxed in r2SCAN+rVV10
  FREE ENERGIE OF THE ION-ELECTRON SYSTEM (eV)
  ---------------------------------------------------
  free  energy   TOTEN  =      -713.73240610 eV
  energy  without entropy=     -713.73240610  energy(sigma->0) =     -713.73240610
  in kB      -1.12845    -1.12065    -1.14431    -0.00584     0.00706    -0.00949
  external pressure =       -1.13 kB  Pullay stress =        0.00 kB
 VOLUME and BASIS-vectors are now :
 -----------------------------------------------------------------------------
  energy-cutoff  :      600.00
  volume of cell :     1633.04
      direct lattice vectors                 reciprocal lattice vectors
    10.411507506  0.000296133  0.001697478     0.096051794 -0.026548227 -0.021271646
     2.961130562 10.711778723  0.002029529    -0.000000668  0.093357671 -0.012189294
     3.771466047  1.911992383 14.643721805    -0.000011134 -0.000009861  0.068292806
  length of vectors
    10.411507648 11.113527871 15.241990005     0.101898176  0.094150059  0.068292807

VASP's OUTCAR for polymorph S294, relaxed in r2SCAN+D3(BJ)
  FREE ENERGIE OF THE ION-ELECTRON SYSTEM (eV)
  ---------------------------------------------------
  free  energy   TOTEN  =      -729.87733238 eV
  energy  without entropy=     -729.87733238  energy(sigma->0) =     -729.87733238
 Edisp (eV)   -4.65792
  in kB      -1.48755    -1.48755    -1.19089     0.00000    -0.00000     0.00000
  external pressure =       -1.39 kB  Pullay stress =        0.00 kB
 VOLUME and BASIS-vectors are now :
 -----------------------------------------------------------------------------
  energy-cutoff  :      600.00
  volume of cell :     1615.52
      direct lattice vectors                 reciprocal lattice vectors
     0.000000000  0.000000000  9.701244193     0.000000000  0.000000000  0.103079562
    13.866824334 -0.000000000  0.000000000     0.072114565  0.041635363  0.000000000
    -6.933412167 12.009022143  0.000000000     0.000000000  0.083270727  0.000000000
  length of vectors
     9.701244193 13.866824334 13.866824334     0.103079562  0.083270727  0.083270727

VASP's OUTCAR for polymorph S294, relaxed in r2SCAN+D4
  FREE ENERGIE OF THE ION-ELECTRON SYSTEM (eV)
  ---------------------------------------------------
  free  energy   TOTEN  =      -729.00802358 eV
  energy  without entropy=     -729.00802358  energy(sigma->0) =     -729.00802358
  Edisp (eV):   -3.71647
  in kB      -1.38311    -1.38311    -1.14051     0.00000     0.00000     0.00000
  external pressure =       -1.30 kB  Pullay stress =        0.00 kB
 VOLUME and BASIS-vectors are now :
 -----------------------------------------------------------------------------
  energy-cutoff  :      600.00
  volume of cell :     1646.26
      direct lattice vectors                 reciprocal lattice vectors
     0.000000000  0.000000000  9.765379452    -0.000000000 -0.000000000  0.102402575
    13.952081096 -0.000000000  0.000000000     0.071673895  0.041380943 -0.000000000
    -6.976040548 12.082856665  0.000000000     0.000000000  0.082761886 -0.000000000
  length of vectors
     9.765379452 13.952081096 13.952081096     0.102402575  0.082761886  0.082761886

VASP's OUTCAR for polymorph S294, relaxed in r2SCAN+rVV10
  FREE ENERGIE OF THE ION-ELECTRON SYSTEM (eV)
  ---------------------------------------------------
  free  energy   TOTEN  =      -713.66310827 eV
  energy  without entropy=     -713.66310827  energy(sigma->0) =     -713.66310827
  in kB      -1.51652    -1.51652    -1.22767     0.00000     0.00000    -0.00000
  external pressure =       -1.42 kB  Pullay stress =        0.00 kB
 VOLUME and BASIS-vectors are now :
 -----------------------------------------------------------------------------
  energy-cutoff  :      600.00
  volume of cell :     1579.91
      direct lattice vectors                 reciprocal lattice vectors
     0.000000000  0.000000000  9.640941764    -0.000000000 -0.000000000  0.103724307
    13.755974618 -0.000000000  0.000000000     0.072695685  0.041970873 -0.000000000
    -6.877987309 11.913023473  0.000000000     0.000000000  0.083941747 -0.000000000
  length of vectors
     9.640941764 13.755974618 13.755974618     0.103724307  0.083941747  0.083941747
